# Local structure and the atoms' vibrations: K3AgSe2O6, polymorph S21

The nominal charges in K3AgSe2O6 are K +1, Ag +1, Se +4 and O -2.

Local structure and the atoms' vibrations of polymorph S21: near contacts, from the learned potential's harmonic phonons
| Pair | Contacts in the primitive cell | Mean length (Å) | Static variance (Å²) | Thermal σ² at 20 K (Å²) | At 300 K | Range of lengths (Å) | Range of σ² at 300 K |
| --- | --- | --- | --- | --- | --- | --- | --- |
| K–O | 36 | 2.756 | 0.0088 | 0.0071 | 0.0204 | 2.597 to 2.955 | 0.0109 to 0.0362 |
| Se–O | 12 | 1.695 | 0.0001 | 0.0017 | 0.0018 | 1.678 to 1.710 | 0.0017 to 0.0019 |
| Ag–O from 2.29 Å | 8 | 2.405 | 0.0080 | 0.0053 | 0.0159 | 2.289 to 2.494 | 0.0083 to 0.0232 |
| Ag–O from 2.96 Å | 4 | 2.987 | 0.0009 | 0.0087 | 0.0393 | 2.957 to 3.018 | 0.0342 to 0.0443 |

The atoms' vibrations in S21, where β is the reduced partition function ratio for a nominal isotope one unit heavier than the element's mean mass
| Element | Kinetic energy at 300 K (meV) | Mean force constant (N/m) | 1000 ln β per mass unit at 300 K | At 600 K |
| --- | --- | --- | --- | --- |
| O | 53.33 | 215 | 33.11 | 9.23 |
| K | 40.37 | 50 | 1.53 | 0.39 |
| Se | 47.00 | 600 | 3.97 | 1.11 |
| Ag | 39.41 | 55 | 0.22 | 0.06 |

Limits and warnings
The motion is harmonic, so the peaks are symmetric. These values have no error bar of their own.
In S21 43% of the rms force at 600 K isn't harmonic, so its values at that temperature and above are rough.
For Ag in S21 46% of the rms force isn't harmonic at 300 K, so that element's motion is rough from there.
No separate long-range electric term is added to the phonons, so the splitting of longitudinal from transverse optical modes is missing at Γ and rough near it.

Wall time and hardware
The phonons, the pair distributions and the neutron spectra together, in the learned potential, for S21 (24 atoms in the cell): 10 s on one H100 and 20 CPU cores, both shared with up to five other calculations.
